# A shear to the peak of the stress for InCl3: In4TeCl16

Its self-consistent runs, the preliminary ones and those for corrections included. Energies and band edges depend on the cutoff and k-points, and different programs and functionals share no zero. A gap that is reported also takes in k-points off these meshes
| Program | Functional | Cutoff (eV) | Cell | Å³/atom | k-points | Energy (eV) | Band edges on its mesh (eV) | Pressure (GPa) | Largest force (eV/Å) |
| --- | --- | --- | --- | --- | --- | --- | --- | --- | --- |
| Our DFT code | r2scan+rvv10 | 500 | In2Cl6 | 26.292 | 17 | −17728.29404 | 1.7849 5.8725 | −0.000 | 0.0004 |
| Our DFT code | r2scan+rvv10 | 500 | In2Cl6 | 26.292 | 63 | −17728.29419 | 1.7849 5.8724 | −0.001 | 0.0004 |
| Our DFT code | r2scan+rvv10 | 500 | In2Cl6 | 26.292 | 51 | −17728.29358 | 1.7678 5.8728 | 0.003 | 0.0012 |
| Our DFT code | r2scan+rvv10 | 500 | In2Cl6 | 26.555 | 51 | −17728.29069 | 1.6689 5.7374 | −0.218 | 0.0005 |
| Our DFT code | r2scan+rvv10 | 500 | In2Cl6 | 26.555 | 51 | −17728.29077 | 1.6516 5.7388 | −0.215 | 0.0009 |
| Our DFT code | r2scan+rvv10 | 500 | In2Cl6 | 26.555 | 51 | −17728.29228 | 1.6435 5.7738 | −0.099 | 0.0008 |
| Our DFT code | r2scan+rvv10 | 500 | In2Cl6 | 26.292 | 51 | −17728.29251 | 1.7682 5.8724 | 0.004 | 0.0016 |
| Our DFT code | r2scan+rvv10 | 500 | In2Cl6 | 26.292 | 51 | −17728.29324 | 1.7769 5.8721 | 0.001 | 0.0017 |
| Our DFT code | r2scan+rvv10 | 500 | In2Cl6 | 26.302 | 51 | −17728.29360 | 1.7634 5.8692 | −0.001 | 0.0006 |
| Our DFT code | r2scan+rvv10 | 500 | In2Cl6 | 26.332 | 51 | −17728.28534 | 1.7475 5.8628 | 0.031 | 0.0019 |
| Our DFT code | r2scan+rvv10 | 500 | In2Cl6 | 26.393 | 51 | −17728.28571 | 1.7228 5.8398 | 0.004 | 0.0007 |
| Our DFT code | r2scan+rvv10 | 500 | In2Cl6 | 26.402 | 51 | −17728.28572 | 1.7196 5.8363 | −0.000 | 0.0004 |
| Our DFT code | r2scan+rvv10 | 500 | In2Cl6 | 26.534 | 51 | −17728.26791 | 1.6571 5.7978 | 0.041 | 0.0020 |
| Our DFT code | r2scan+rvv10 | 500 | In2Cl6 | 26.647 | 51 | −17728.26923 | 1.6046 5.7553 | −0.012 | 0.0015 |
| Our DFT code | r2scan+rvv10 | 500 | In2Cl6 | 26.621 | 51 | −17728.26929 | 1.6176 5.7653 | −0.001 | 0.0009 |
| Our DFT code | r2scan+rvv10 | 500 | In2Cl6 | 26.352 | 51 | −17728.29065 | 1.7423 5.8521 | −0.006 | 0.0005 |
| Our DFT code | r2scan+rvv10 | 500 | In2Cl6 | 26.341 | 51 | −17728.29066 | 1.7468 5.8564 | −0.001 | 0.0009 |
| Our DFT code | r2scan+rvv10 | 500 | In2Cl6 | 26.511 | 51 | −17728.27743 | 1.6715 5.8003 | −0.001 | 0.0017 |
| Our DFT code | r2scan+rvv10 | 500 | In2Cl6 | 26.508 | 51 | −17728.27746 | 1.6710 5.8018 | 0.002 | 0.0002 |
| Our DFT code | r2scan+rvv10 | 500 | In2Cl6 | 26.512 | 51 | −17728.27745 | 1.6691 5.8008 | 0.003 | 0.0010 |
| Our DFT code | r2scan+rvv10 | 500 | In2Cl6 | 26.457 | 51 | −17728.28171 | 1.6949 5.8181 | −0.000 | 0.0011 |
| Our DFT code | r2scan+rvv10 | 500 | In2Cl6 | 26.566 | 51 | −17728.27322 | 1.6443 5.7829 | 0.001 | 0.0011 |
